# More states and competing phases in DFT: Ba2AuF7

DFT here is VASP in r²SCAN+rVV10.

S759, as DFT relaxed it:
Cmc21; a 4.487, b 23.601, c 5.772, α 90.0, β 90.0, γ 90.0
Ba 4a 0.500 0.619 0.106
Ba 4a 0.500 0.951 0.110
Au 4a 0.000 0.716 0.603
F 4a 0.000 0.778 0.386
F 4a 0.500 0.939 0.640
F 4a 0.000 0.658 0.359
F 4a 0.000 0.775 0.834
F 4a 0.000 0.985 0.383
F 4a 0.500 0.846 0.334
F 4a 0.500 0.607 0.562
Ba has 11 F at 2.60–3.15 Å; Au has 4 F at 1.93–1.97 Å.

The relaxation of S759 on the coarser k-mesh, printed by the script:
step   energy/eV  volume/Å³  force/(eV/Å)  pressure/GPa  cycles
   1  -308.08686    309.209        0.4435         1.286      11
   2  -308.08355    303.044        0.4591         2.083      14
   3  -308.13452    306.168        0.0838         0.336      15
   4   -308.1373    305.619        0.0181        -0.007      10

VASP's OSZICAR for S759, on the final 5×4×2 k-mesh:
       N       E                     dE             d eps       ncg     rms          rms(c)
DAV:   1    -0.308179956861E+03   -0.30818E+03   -0.42109E+00  7976   0.162E+01    0.738E+00
DAV:   2    -0.308141366205E+03    0.38591E-01   -0.30393E-01  8944   0.694E+00    0.358E+00
DAV:   3    -0.308138966658E+03    0.23995E-02   -0.88930E-02  9159   0.195E+00    0.114E+00
DAV:   4    -0.308137263497E+03    0.17032E-02   -0.13753E-02  9072   0.127E+00    0.478E-01
DAV:   5    -0.308137390327E+03   -0.12683E-03   -0.12444E-03  9079   0.272E-01    0.974E-02
DAV:   6    -0.308137392786E+03   -0.24587E-05   -0.44893E-04  8928   0.160E-01    0.252E-02
DAV:   7    -0.308137391862E+03    0.92418E-06   -0.45513E-05  6280   0.586E-02
   1 F= -.30813739E+03 E0= -.30813739E+03  d E =-.278410E-15

S64, as DFT relaxed it:
P-1; a 7.648, b 8.764, c 10.378, α 93.2, β 110.4, γ 94.1
Ba 2i 0.186 0.400 0.159
Ba 2i 0.840 0.087 0.831
Ba 2i 0.676 0.653 0.175
Ba 2i 0.652 0.166 0.156
Au 2i 0.498 0.245 0.499
Au 1g 0.000 0.500 0.500
Au 1b 0.000 0.000 0.500
F 2i 0.670 0.419 0.000
F 2i 0.400 0.158 0.309
F 2i 0.599 0.321 0.692
F 2i 0.674 0.093 0.546
F 2i 0.322 0.399 0.454
F 2i 0.450 0.590 0.751
F 2i 0.460 0.895 0.114
F 2i 0.935 0.408 0.313
F 2i 0.987 0.306 0.577
F 2i 0.047 0.855 0.906
F 2i 0.719 0.828 0.982
F 2i 0.770 0.926 0.348
F 2i 0.936 0.893 0.638
F 2i 0.004 0.361 0.881
Ba has 8 to 10 F at 2.54–2.95 Å; Au has 4 F at 1.93–1.94 Å.

The relaxation of S64 on the coarser k-mesh, printed by the script:
step   energy/eV  volume/Å³  force/(eV/Å)  pressure/GPa  cycles
   1  -617.11966    651.727        0.4649         1.101      10
   2  -617.11338    638.768        0.4549         1.913      11
   3  -617.20152    647.885         0.089         0.101      13
   4  -617.20303    648.163        0.0596        -0.101      12
   5  -617.20934    649.469        0.1058        -0.052      13
   6  -617.21135    647.821        0.0256        -0.025      11

VASP's OSZICAR for S64, on the final 3×3×3 k-mesh:
       N       E                     dE             d eps       ncg     rms          rms(c)
DAV:   1    -0.617221422041E+03   -0.61722E+03   -0.84882E+00 10040   0.173E+01    0.800E+00
DAV:   2    -0.617233276133E+03   -0.11854E-01   -0.87849E-01 11048   0.677E+00    0.659E+00
DAV:   3    -0.617213628476E+03    0.19648E-01   -0.15213E-01 11272   0.240E+00    0.261E+00
DAV:   4    -0.617213156770E+03    0.47171E-03   -0.37486E-02 11616   0.121E+00    0.424E-01
DAV:   5    -0.617211853585E+03    0.13032E-02   -0.55481E-03 11544   0.616E-01    0.198E-01
DAV:   6    -0.617211827941E+03    0.25645E-04   -0.15341E-03 11320   0.179E-01    0.108E-01
DAV:   7    -0.617211734302E+03    0.93639E-04   -0.10871E-04  8128   0.136E-01    0.265E-02
DAV:   8    -0.617211719464E+03    0.14838E-04   -0.15823E-04  9136   0.630E-02    0.171E-02
DAV:   9    -0.617211713642E+03    0.58215E-05   -0.31240E-05  5576   0.426E-02
   1 F= -.61721171E+03 E0= -.61721171E+03  d E =-.478971E-28

S9, as DFT relaxed it:
P1; a 5.385, b 6.549, c 28.069, α 96.7, β 95.5, γ 90.0
Ba 0.650 0.062 0.609
Ba 0.149 0.547 0.608
Ba 0.535 0.696 0.385
Ba 0.036 0.209 0.386
Ba 0.815 0.740 0.951
Ba 0.314 0.249 0.951
Ba 0.696 0.604 0.714
Ba 0.197 0.112 0.714
Ba 0.483 0.157 0.281
Ba 0.983 0.644 0.280
Ba 0.872 0.306 0.058
Ba 0.372 0.790 0.057
Au 0.592 0.378 0.497
Au 0.092 0.877 0.497
Au 0.238 0.677 0.833
Au 0.738 0.175 0.833
Au 0.427 0.475 0.169
Au 0.927 0.975 0.169
F 0.826 0.967 0.453
F 0.321 0.489 0.458
F 0.529 0.297 0.373
F 0.653 0.465 0.620
F 0.926 0.827 0.662
F 0.822 0.490 0.458
F 0.359 0.788 0.541
F 0.362 0.265 0.536
F 0.153 0.160 0.621
F 0.424 0.836 0.662
F 0.863 0.267 0.536
F 0.871 0.788 0.541
F 0.029 0.592 0.372
F 0.314 0.967 0.453
F 0.535 0.311 0.786
F 0.037 0.489 0.786
F 0.712 0.212 0.699
F 0.081 0.542 0.880
F 0.364 0.388 0.045
F 0.388 0.808 0.784
F 0.345 0.641 0.967
F 0.435 0.864 0.881
F 0.583 0.363 0.879
F 0.936 0.043 0.882
F 0.093 0.017 0.003
F 0.845 0.364 0.967
F 0.211 0.488 0.698
F 0.887 0.988 0.785
F 0.661 0.064 0.125
F 0.157 0.587 0.130
F 0.864 0.692 0.045
F 0.489 0.556 0.292
F 0.760 0.927 0.333
F 0.658 0.586 0.130
F 0.194 0.887 0.213
F 0.196 0.364 0.208
F 0.990 0.261 0.293
F 0.258 0.927 0.333
F 0.697 0.363 0.208
F 0.705 0.886 0.213
F 0.594 0.025 0.003
F 0.149 0.065 0.124
Ba has 8 to 10 F at 2.56–3.05 Å; Au has 4 F at 1.93–1.95 Å.

The relaxation of S9 on the coarser k-mesh, printed by the script:
step   energy/eV  volume/Å³  force/(eV/Å)  pressure/GPa  cycles
   1  -925.94479    992.443        0.4509         1.097      10
   2   -925.8808     972.72        0.4496          2.16      12
   3  -926.04022     992.26        0.0339         0.075      17
   4  -926.04395    993.654        0.0414         -0.13      11
   5  -926.04732    992.462        0.0387        -0.115      11
   6  -926.04912    987.791        0.0532         0.078      13
   7  -926.05341    985.208        0.1678         0.119      14
   8  -926.06003     984.15        0.2296         0.018      12
   9  -926.07393    984.515        0.2158        -0.158      13
  10  -926.06976    985.774        0.6898        -0.144      14
  11  -926.09059    984.358        0.2647        -0.163      13
  12  -926.10506    981.496        0.2971        -0.113      13
  13    -926.103     980.83        0.4029         0.093      12
  14  -926.11057    977.736        0.2848        -0.034      12
  15  -926.10489    978.039        0.3562         0.182      13
  16  -926.11768    978.785        0.2512         0.042      13
  17  -926.11499    979.288        0.2241         0.052      13
  18  -926.12661     979.17        0.0511        -0.047      12
  19  -926.12486    979.041        0.0828         0.008      12
  20  -926.12621    978.643        0.0224         0.015      13

VASP's OSZICAR for S9, on the final 5×4×1 k-mesh:
       N       E                     dE             d eps       ncg     rms          rms(c)
DAV:   1    -0.926210133476E+03   -0.92621E+03   -0.14841E+01 11170   0.170E+01    0.728E+00
DAV:   2    -0.926174818865E+03    0.35315E-01   -0.10643E+00 12370   0.625E+00    0.796E+00
DAV:   3    -0.926209133093E+03   -0.34314E-01   -0.95671E-02 13420   0.149E+00    0.859E+00
DAV:   4    -0.926133757768E+03    0.75375E-01   -0.17003E-01 13290   0.284E+00    0.200E+00
DAV:   5    -0.926130168757E+03    0.35890E-02   -0.77537E-02 12790   0.120E+00    0.119E+00
DAV:   6    -0.926130295767E+03   -0.12701E-03   -0.65763E-03 13370   0.347E-01    0.116E+00
DAV:   7    -0.926131160783E+03   -0.86502E-03   -0.86536E-04 12660   0.199E-01    0.118E+00
DAV:   8    -0.926131147520E+03    0.13262E-04   -0.23330E-04 11820   0.664E-02    0.106E+00
DAV:   9    -0.926130439227E+03    0.70829E-03   -0.44378E-03 12820   0.355E-01    0.562E-01
DAV:  10    -0.926130279357E+03    0.15987E-03   -0.64188E-04 12940   0.125E-01    0.454E-01
DAV:  11    -0.926130300609E+03   -0.21251E-04   -0.14660E-05  5610   0.272E-02    0.452E-01
DAV:  12    -0.926130277024E+03    0.23584E-04   -0.72788E-06  5610   0.229E-02    0.439E-01
DAV:  13    -0.926129885915E+03    0.39111E-03   -0.72490E-04 11790   0.123E-01    0.272E-01
DAV:  14    -0.926129801231E+03    0.84684E-04   -0.40850E-04 12560   0.930E-02    0.150E-01
DAV:  15    -0.926129792376E+03    0.88548E-05   -0.20065E-04 10740   0.835E-02    0.107E-01
DAV:  16    -0.926129808554E+03   -0.16178E-04   -0.58922E-05  7200   0.493E-02
   1 F= -.92612981E+03 E0= -.92612981E+03  d E =-.386483E-17

S10, as DFT relaxed it:
P1; a 7.714, b 8.741, c 9.741, α 88.8, β 86.4, γ 88.4
Ba 0.351 0.476 0.330
Ba 0.134 0.738 0.650
Ba 0.839 0.228 0.339
Ba 0.663 0.505 0.644
Ba 0.370 0.983 0.334
Ba 0.156 0.243 0.651
Ba 0.856 0.742 0.326
Ba 0.651 0.993 0.660
Au 0.012 0.997 0.993
Au 0.501 0.733 0.988
Au 0.999 0.485 0.995
Au 0.500 0.249 0.987
F 0.469 0.272 0.791
F 0.043 0.517 0.187
F 0.346 0.420 0.039
F 0.868 0.823 0.043
F 0.331 0.493 0.600
F 0.198 0.737 0.372
F 0.693 0.987 0.279
F 0.976 0.988 0.798
F 0.547 0.694 0.179
F 0.157 0.169 0.941
F 0.639 0.555 0.931
F 0.829 0.242 0.615
F 0.566 0.771 0.491
F 0.943 0.958 0.496
F 0.446 0.769 0.798
F 0.676 0.488 0.367
F 0.362 0.909 0.049
F 0.962 0.448 0.805
F 0.310 0.985 0.610
F 0.170 0.233 0.381
F 0.516 0.211 0.476
F 0.145 0.652 0.929
F 0.524 0.231 0.184
F 0.855 0.318 0.061
F 0.652 0.077 0.938
F 0.811 0.741 0.712
F 0.055 0.012 0.187
F 0.984 0.519 0.509
Ba has 8 to 10 F at 2.50–3.05 Å; Au has 4 F at 1.93–1.95 Å.

The relaxation of S10 on the coarser k-mesh, printed by the script:
step   energy/eV  volume/Å³  force/(eV/Å)  pressure/GPa  cycles
   1  -617.32338    657.596        0.4318         1.114      10
   2  -617.30424    644.524        0.4256         1.999      11
   3  -617.40604    654.289        0.0965         0.117      14
   4   -617.4047    652.351        0.2075        -0.067      12
   5  -617.41301    655.202        0.0335        -0.024      12

VASP's OSZICAR for S10, on the final 3×3×3 k-mesh:
       N       E                     dE             d eps       ncg     rms          rms(c)
DAV:   1    -0.617429460160E+03   -0.61743E+03   -0.85476E+00  9976   0.175E+01    0.864E+00
DAV:   2    -0.617434678196E+03   -0.52180E-02   -0.84953E-01 11136   0.691E+00    0.628E+00
DAV:   3    -0.617415909077E+03    0.18769E-01   -0.17238E-01 11120   0.247E+00    0.213E+00
DAV:   4    -0.617415017253E+03    0.89182E-03   -0.42086E-02 11752   0.129E+00    0.393E-01
DAV:   5    -0.617413735903E+03    0.12813E-02   -0.50942E-03 11568   0.577E-01    0.233E-01
DAV:   6    -0.617413675840E+03    0.60063E-04   -0.13586E-03 11400   0.182E-01    0.900E-02
DAV:   7    -0.617413593623E+03    0.82217E-04   -0.80457E-05  7136   0.125E-01    0.333E-02
DAV:   8    -0.617413569685E+03    0.23938E-04   -0.16943E-04  9120   0.667E-02    0.202E-02
DAV:   9    -0.617413562469E+03    0.72156E-05   -0.29631E-05  5560   0.439E-02
   1 F= -.61741356E+03 E0= -.61741356E+03  d E =-.670748E-28

S16, as DFT relaxed it:
P-1; a 8.648, b 8.809, c 10.481, α 68.8, β 79.3, γ 61.1
Ba 2i 0.153 0.326 0.179
Ba 2i 0.670 0.345 0.144
Ba 2i 0.830 0.167 0.826
Ba 2i 0.321 0.140 0.849
Au 1f 0.500 0.000 0.500
Au 1h 0.500 0.500 0.500
Au 1g 0.000 0.500 0.500
Au 1b 0.000 0.000 0.500
F 2i 0.321 0.516 0.129
F 2i 0.834 0.549 0.090
F 2i 0.467 0.169 0.316
F 2i 0.877 0.228 0.357
F 2i 0.264 0.591 0.440
F 2i 0.120 0.267 0.466
F 2i 0.428 0.194 0.576
F 2i 0.203 0.963 0.378
F 2i 0.445 0.419 0.694
F 2i 0.013 0.391 0.698
F 2i 0.659 0.968 0.877
F 2i 0.162 0.006 0.767
F 2i 0.006 0.181 0.008
F 2i 0.437 0.782 0.991
Ba has 9 F at 2.53–3.02 Å; Au has 4 F at 1.93–1.95 Å.

The relaxation of S16 on the coarser k-mesh, printed by the script:
step   energy/eV  volume/Å³  force/(eV/Å)  pressure/GPa  cycles
   1   -617.2997    651.898        0.4542         1.122      10
   2  -617.26235    638.943        0.4468          2.11      13
   3  -617.37058    651.757        0.0629        -0.051      13
   4  -617.37009    652.091        0.0533         -0.12      12
   5  -617.37517    652.021        0.0127        -0.036      12

VASP's OSZICAR for S16, on the final 3×3×3 k-mesh:
       N       E                     dE             d eps       ncg     rms          rms(c)
DAV:   1    -0.617404793188E+03   -0.61740E+03   -0.85439E+00 10160   0.173E+01    0.989E+00
DAV:   2    -0.617396533196E+03    0.82600E-02   -0.73331E-01 10896   0.650E+00    0.583E+00
DAV:   3    -0.617378519544E+03    0.18014E-01   -0.16256E-01 11224   0.233E+00    0.191E+00
DAV:   4    -0.617377698706E+03    0.82084E-03   -0.37478E-02 11592   0.116E+00    0.417E-01
DAV:   5    -0.617376225335E+03    0.14734E-02   -0.49249E-03 11552   0.537E-01    0.155E-01
DAV:   6    -0.617376147931E+03    0.77403E-04   -0.18169E-03 11408   0.200E-01    0.971E-02
DAV:   7    -0.617376074612E+03    0.73319E-04   -0.15440E-04  9488   0.928E-02    0.303E-02
DAV:   8    -0.617376043910E+03    0.30702E-04   -0.78295E-05  7768   0.630E-02    0.243E-02
DAV:   9    -0.617376035271E+03    0.86389E-05   -0.47555E-05  6136   0.547E-02
   1 F= -.61737604E+03 E0= -.61737604E+03  d E =-.285282E-41

S17, as DFT relaxed it:
P-1; a 4.394, b 10.853, c 11.764, α 112.1, β 99.9, γ 100.8
Ba 2i 0.981 0.348 0.049
Ba 2i 0.626 0.347 0.383
Ba 2i 0.720 0.651 0.283
Au 2i 0.144 0.002 0.829
Au 1f 0.500 0.000 0.500
F 2i 0.868 0.065 0.938
F 1e 0.500 0.500 0.000
F 2i 0.332 0.196 0.873
F 2i 0.149 0.631 0.163
F 2i 0.594 0.061 0.286
F 2i 0.179 0.500 0.330
F 2i 0.030 0.193 0.212
F 2i 0.454 0.807 0.465
F 2i 0.810 0.626 0.495
F 2i 0.548 0.367 0.169
F 2i 0.925 0.063 0.616
Ba has 10 or 11 F at 2.53–3.02 Å; Au has 4 F at 1.94 Å.

The relaxation of S17 on the coarser k-mesh, printed by the script:
step   energy/eV  volume/Å³  force/(eV/Å)  pressure/GPa  cycles
   1  -462.90943      496.3         0.427         1.158       8
   2  -462.90153    486.425        0.4091         2.013      12
   3  -462.98356    492.314        0.0966         0.222      13
   4  -462.98583    489.535        0.3498        -0.005      11
   5  -462.99558    492.381        0.0444        -0.003      13
   6  -462.99802    492.091        0.0291        -0.037      12

VASP's OSZICAR for S17, on the final 6×3×2 k-mesh:
       N       E                     dE             d eps       ncg     rms          rms(c)
DAV:   1    -0.463043706199E+03   -0.46304E+03   -0.67150E+00 10632   0.168E+01    0.766E+00
DAV:   2    -0.463012189073E+03    0.31517E-01   -0.65036E-01 11304   0.800E+00    0.447E+00
DAV:   3    -0.462998433503E+03    0.13756E-01   -0.14229E-01 12240   0.264E+00    0.150E+00
DAV:   4    -0.462997950515E+03    0.48299E-03   -0.29145E-02 12264   0.119E+00    0.372E-01
DAV:   5    -0.462996999062E+03    0.95145E-03   -0.33581E-03 11936   0.612E-01    0.242E-01
DAV:   6    -0.462996947728E+03    0.51334E-04   -0.10743E-03 12216   0.221E-01    0.759E-02
DAV:   7    -0.462996738045E+03    0.20968E-03   -0.20529E-04 11688   0.154E-01    0.309E-02
DAV:   8    -0.462996673553E+03    0.64492E-04   -0.12229E-04  9752   0.927E-02    0.216E-02
DAV:   9    -0.462996672920E+03    0.63271E-06   -0.12012E-04  9872   0.588E-02    0.184E-02
DAV:  10    -0.462996672558E+03    0.36172E-06   -0.20585E-05  6208   0.404E-02
   1 F= -.46299667E+03 E0= -.46299667E+03  d E =-.942203E-14

S18, as DFT relaxed it:
P21/c; a 19.356, b 4.479, c 7.580, α 90.0, β 90.1, γ 90.0
Ba 4e 0.672 0.008 0.385
Ba 4e 0.176 0.502 0.769
Au 2b 0.500 0.500 0.500
Au 2a 0.000 0.000 0.000
F 4e 0.470 0.662 0.139
F 4e 0.251 0.509 0.441
F 4e 0.317 0.005 0.278
F 4e 0.597 0.557 0.558
F 4e 0.036 0.502 0.738
F 4e 0.814 0.503 0.895
F 4e 0.096 0.999 0.927
Ba has 10 or 11 F at 2.55–3.05 Å; Au has 4 F at 1.93–1.94 Å.

The relaxation of S18 on the coarser k-mesh, printed by the script:
step   energy/eV  volume/Å³  force/(eV/Å)  pressure/GPa  cycles
   1   -617.1598     667.29        0.4276         1.133       9
   2  -617.14988    654.362        0.4263         1.987      13
   3  -617.24905    661.105        0.1711         0.729      13
   4  -617.28255    656.769        0.2413        -0.054      11
   5   -617.2992    659.185        0.0979        -0.175      12
   6  -617.30809    658.116        0.0948        -0.154      13
   7  -617.28005    653.687        0.2178         0.083      12
   8  -617.31124    658.969        0.0578         -0.04      13
   9    -617.315    657.106        0.0187         0.027      10

VASP's OSZICAR for S18, on the final 5×3×2 k-mesh:
       N       E                     dE             d eps       ncg     rms          rms(c)
DAV:   1    -0.617351646951E+03   -0.61735E+03   -0.92399E+00  8600   0.175E+01    0.755E+00
DAV:   2    -0.617339929401E+03    0.11718E-01   -0.71366E-01  8950   0.615E+00    0.518E+00
DAV:   3    -0.617321452540E+03    0.18477E-01   -0.23983E-01  9744   0.292E+00    0.138E+00
DAV:   4    -0.617316983319E+03    0.44692E-02   -0.55155E-02  9390   0.126E+00    0.380E-01
DAV:   5    -0.617315722162E+03    0.12612E-02   -0.55438E-03  9856   0.592E-01    0.269E-01
DAV:   6    -0.617315765672E+03   -0.43510E-04   -0.14284E-03  9760   0.168E-01    0.118E-01
DAV:   7    -0.617315564038E+03    0.20163E-03   -0.23232E-04  8512   0.153E-01    0.263E-02
DAV:   8    -0.617315535079E+03    0.28960E-04   -0.13549E-04  7568   0.573E-02    0.240E-02
DAV:   9    -0.617315521269E+03    0.13809E-04   -0.45453E-05  4952   0.394E-02    0.153E-02
DAV:  10    -0.617315513015E+03    0.82538E-05   -0.23343E-05  4552   0.315E-02
   1 F= -.61731551E+03 E0= -.61731551E+03  d E =-.756487E-77

BaAuF5, as DFT relaxed it:
Pbcn; a 4.423, b 7.671, c 13.182, α 90.0, β 90.0, γ 90.0
Ba 4c 0.000 0.618 0.750
Au 4a 0.000 0.000 0.000
F 8d 0.344 0.139 0.958
F 4c 0.000 0.282 0.750
F 8d 0.951 0.057 0.358
Ba has 9 F at 2.54–2.88 Å; Au has 4 F at 1.94 Å.

The relaxation of BaAuF5 on the coarser k-mesh, printed by the script:
step   energy/eV  volume/Å³  force/(eV/Å)  pressure/GPa  cycles
   1  -435.10917     447.62        0.4239         1.451       9
   2  -435.10059    438.712        0.4169         2.202      13
   3  -435.16642    447.371        0.0399         -0.36      17
   4  -435.17523    447.217         0.026        -0.026      12

VASP's OSZICAR for BaAuF5, on the final 5×3×2 k-mesh:
       N       E                     dE             d eps       ncg     rms          rms(c)
DAV:   1    -0.435238945777E+03   -0.43524E+03   -0.63907E+00  6696   0.206E+01    0.118E+01
DAV:   2    -0.435174954019E+03    0.63992E-01   -0.81950E-01  6580   0.107E+01    0.643E+00
DAV:   3    -0.435178253884E+03   -0.32999E-02   -0.17184E-01  7424   0.271E+00    0.225E+00
DAV:   4    -0.435178820641E+03   -0.56676E-03   -0.25503E-02  7340   0.140E+00    0.349E-01
DAV:   5    -0.435178442428E+03    0.37821E-03   -0.37480E-03  7320   0.815E-01    0.273E-01
DAV:   6    -0.435178441663E+03    0.76466E-06   -0.66700E-04  7308   0.210E-01    0.887E-02
DAV:   7    -0.435178463436E+03   -0.21772E-04   -0.68428E-05  5152   0.103E-01    0.388E-02
DAV:   8    -0.435178476835E+03   -0.13399E-04   -0.31622E-05  3880   0.398E-02    0.147E-02
DAV:   9    -0.435178480239E+03   -0.34041E-05   -0.76647E-06  3232   0.288E-02
   1 F= -.43517848E+03 E0= -.43517848E+03  d E =-.397211E-33

Ba2AuF6, as DFT relaxed it:
Cmce; a 15.183, b 6.551, c 5.994, α 90.0, β 90.0, γ 90.0
Ba 8d 0.159 0.500 0.000
Au 4a 0.500 0.500 0.000
F 8d 0.363 0.500 0.000
F 8f 0.500 0.188 0.911
F 8e 0.250 0.748 0.250
Ba has 9 F at 2.61–3.10 Å; Au has 4 F at 2.08–2.11 Å.

The relaxation of Ba2AuF6 on the coarser k-mesh, printed by the script:
step   energy/eV  volume/Å³  force/(eV/Å)  pressure/GPa  cycles
   1  -298.36539    305.116        0.1098         -1.32      19
   2  -298.39325     299.04        0.1047        -0.304      14
   3  -298.40079    297.664        0.0135         0.104      11
   4  -298.40108    298.095        0.0094        -0.026      14

VASP's OSZICAR for Ba2AuF6, on the final 4×4×3 k-mesh:
       N       E                     dE             d eps       ncg     rms          rms(c)
DAV:   1     0.381029034903E+04    0.38103E+04   -0.74548E+04  9352   0.207E+03
DAV:   2     0.785387115189E+03   -0.30249E+04   -0.28116E+04 12136   0.952E+02
DAV:   3    -0.182503540999E+03   -0.96789E+03   -0.93473E+03 16408   0.544E+02
DAV:   4    -0.355193919402E+03   -0.17269E+03   -0.16474E+03 16496   0.277E+02
DAV:   5    -0.376120281235E+03   -0.20926E+02   -0.19590E+02 16928   0.970E+01
DAV:   6    -0.379130323929E+03   -0.30100E+01   -0.28120E+01 16600   0.280E+01    0.340E+01
DAV:   7    -0.303288385404E+03    0.75842E+02   -0.36209E+01 15336   0.466E+01    0.267E+01
DAV:   8    -0.298610411549E+03    0.46780E+01   -0.17813E+01 16512   0.322E+01    0.226E+01
DAV:   9    -0.298429142826E+03    0.18127E+00   -0.35964E+00 16496   0.135E+01    0.184E+01
DAV:  10    -0.298363542076E+03    0.65601E-01   -0.88353E-01 15184   0.103E+01    0.367E+00
DAV:  11    -0.298389717348E+03   -0.26175E-01   -0.37261E-01 16192   0.460E+00    0.173E+00
DAV:  12    -0.298399177373E+03   -0.94600E-02   -0.43614E-02 14752   0.193E+00    0.751E-01
DAV:  13    -0.298401504060E+03   -0.23267E-02   -0.70454E-03 14896   0.871E-01    0.558E-01
DAV:  14    -0.298402691862E+03   -0.11878E-02   -0.53925E-03 14816   0.502E-01    0.250E-01
DAV:  15    -0.298402740158E+03   -0.48297E-04   -0.12165E-03 15584   0.319E-01    0.103E-01
DAV:  16    -0.298402744988E+03   -0.48297E-05   -0.56577E-04 16072   0.186E-01    0.475E-02
DAV:  17    -0.298402748056E+03   -0.30679E-05   -0.78217E-05 12760   0.820E-02    0.311E-02
DAV:  18    -0.298402740026E+03    0.80299E-05   -0.10224E-05  7640   0.340E-02    0.154E-02
DAV:  19    -0.298402737080E+03    0.29465E-05   -0.12592E-05  7992   0.334E-02
   1 F= -.29840274E+03 E0= -.29840274E+03  d E =-.641571E-35  mag=     2.0000

BaAuF6, as DFT relaxed it:
P-1; a 4.652, b 4.976, c 5.057, α 95.5, β 98.3, γ 98.1
Ba 1h 0.500 0.500 0.500
Au 1a 0.000 0.000 0.000
F 2i 0.772 0.658 0.057
F 2i 0.352 0.941 0.228
F 2i 0.937 0.241 0.358
Ba has 12 F at 2.70–2.93 Å; Au has 6 F at 1.94–2.15 Å.

The relaxation of BaAuF6 on the coarser k-mesh, printed by the script:
step   energy/eV  volume/Å³  force/(eV/Å)  pressure/GPa  cycles
   1  -112.31879    116.484        0.0832        -0.575      18
   2  -112.32901    114.169        0.0764         0.143      13
   3  -112.33307    113.719        0.0321        -0.114      13
   4  -112.33393    113.883        0.0134         0.095      12

VASP's OSZICAR for BaAuF6, on the final 5×5×5 k-mesh:
       N       E                     dE             d eps       ncg     rms          rms(c)
DAV:   1     0.159729503182E+04    0.15973E+04   -0.34364E+04 12524   0.197E+03
DAV:   2     0.214025815925E+03   -0.13833E+04   -0.12761E+04 15540   0.959E+02
DAV:   3    -0.120600034295E+03   -0.33463E+03   -0.32253E+03 21986   0.491E+02
DAV:   4    -0.152290803809E+03   -0.31691E+02   -0.30837E+02 20942   0.171E+02
DAV:   5    -0.154631028697E+03   -0.23402E+01   -0.22896E+01 22299   0.510E+01
DAV:   6    -0.154810526979E+03   -0.17950E+00   -0.17745E+00 21231   0.138E+01    0.360E+01
DAV:   7    -0.115409475439E+03    0.39401E+02   -0.17659E+01 21288   0.587E+01    0.262E+01
DAV:   8    -0.112108814262E+03    0.33007E+01   -0.13061E+01 24192   0.545E+01    0.285E+01
DAV:   9    -0.112341061437E+03   -0.23225E+00   -0.12345E+00 19370   0.101E+01    0.262E+01
DAV:  10    -0.112318884910E+03    0.22177E-01   -0.71674E-01 20152   0.124E+01    0.651E+00
DAV:  11    -0.112334268108E+03   -0.15383E-01   -0.84441E-02 22635   0.425E+00    0.238E+00
DAV:  12    -0.112332394042E+03    0.18741E-02   -0.23442E-02 21407   0.179E+00    0.570E-01
DAV:  13    -0.112332831471E+03   -0.43743E-03   -0.44852E-03 21915   0.769E-01    0.342E-01
DAV:  14    -0.112333866990E+03   -0.10355E-02   -0.19073E-03 22639   0.453E-01    0.133E-01
DAV:  15    -0.112334000540E+03   -0.13355E-03   -0.26225E-04 20772   0.226E-01    0.557E-02
DAV:  16    -0.112333996320E+03    0.42200E-05   -0.82286E-05 23016   0.149E-01    0.282E-02
DAV:  17    -0.112333991398E+03    0.49212E-05   -0.11660E-05 15631   0.380E-02    0.116E-02
DAV:  18    -0.112333991717E+03   -0.31856E-06   -0.15516E-06  9576   0.309E-02
   1 F= -.11233399E+03 E0= -.11233399E+03  d E =-.683063E-38  mag=     1.0000
